# Phonons of Hg in DFT: YScAl16Hg2O28

Calculated with VASP (r²SCAN+rVV10) and phonopy.

## The displacements

| Run | Atom | Displacement (Å) | Energy above the undisplaced cell (meV) | Restoring force over displacement (eV/Å²) | Electronic steps |
| --- | --- | --- | --- | --- | --- |
| 1 | Hg 1 | −0.0173 0.0088 0.0047 | 0.56 | 2.736 | 12 |
| 2 | Hg 1 | 0.0152 0.0051 0.0119 | 0.71 | 3.458 | 12 |
| 3 | Hg 1 | 0.0072 0.0186 −0.0012 | 0.62 | 3.031 | 12 |
| 4 | Hg 1 | 0.0173 −0.0088 −0.0047 | 0.56 | 2.735 | 12 |
| 5 | Hg 1 | −0.0152 −0.0051 −0.0119 | 0.71 | 3.460 | 12 |
| 6 | Hg 1 | −0.0072 −0.0186 0.0012 | 0.62 | 3.032 | 12 |

## The run that the report quotes

```
DAV:   6    -0.126597842940E+04    0.57691E-04   -0.11384E-04 28928   0.408E-02    0.423E-02
DAV:   7    -0.126597845280E+04   -0.23401E-04   -0.13132E-05 21240   0.140E-02    0.101E-02
DAV:   8    -0.126597846840E+04   -0.15604E-04   -0.17009E-06 13664   0.790E-03    0.419E-03
DAV:   9    -0.126597846986E+04   -0.14569E-05   -0.67638E-07 11608   0.535E-03    0.265E-03
DAV:  10    -0.126597846788E+04    0.19817E-05   -0.23746E-07 11592   0.385E-03    0.130E-03
DAV:  11    -0.126597846672E+04    0.11525E-05   -0.10487E-07 11504   0.230E-03    0.572E-04
DAV:  12    -0.126597846665E+04    0.76048E-07   -0.59423E-08 11496   0.144E-03
   1 F= -.12659785E+04 E0= -.12659677E+04  d E =-.214833E-01
```

```
  FREE ENERGIE OF THE ION-ELECTRON SYSTEM (eV)
  ---------------------------------------------------
  free  energy   TOTEN  =     -1265.97846665 eV

  energy  without entropy=    -1265.95698335  energy(sigma->0) =    -1265.96772500
 POSITION                                       TOTAL-FORCE (eV/Angst)
 -----------------------------------------------------------------------------------
      7.22052      2.42850      5.65130         0.055986      0.025691      0.033583
     -5.14005      4.16600      2.29750        -0.026525      0.000476      0.000504
     -2.16265      4.18504      2.40123         0.001887     -0.000099      0.000586
      0.81475      4.20409      2.50495         0.000673     -0.000228      0.000238
      3.79215      4.22314      2.60868         0.000161     -0.000241      0.000458
     -1.34790      8.38913      4.90618         0.000245      0.003302     -0.002854
      7.41002      5.43994      5.44028         0.001806     -0.008369      0.003404
     -4.96577      7.17232      2.07457        -0.001153     -0.000966     -0.000269
     -1.98837      7.19137      2.17829         0.000513      0.000283      0.000957
      0.98903      7.21042      2.28202        -0.000539     -0.000401     -0.000315
      3.96643      7.22946      2.38574         0.000251      0.003347     -0.002759
     -1.17362     11.39546      4.68325         0.000131     -0.000102      0.000393
      7.58430      8.44627      5.21735        -0.001230     -0.000861     -0.000250
     -4.79149     10.17865      1.85164         0.001942     -0.008233      0.003418
     -1.81409     10.19769      1.95536        -0.001154      0.002001      0.000061
      1.16331     10.21674      2.05909         0.001121      0.000441      0.000912
      4.14071     10.23579      2.16281        -0.003068     -0.008641     -0.018804
      3.61787      1.21681      2.83161        -0.002149     -0.000762     -0.002385
      7.75858     11.45260      4.99442        -0.028190      0.001114      0.000418
     -1.52217      5.38281      5.12911        -0.003348     -0.009677     -0.019814
      1.45523      5.40185      5.23283         0.000993      0.000093      0.000869
      4.43263      5.42090      5.33656        -0.000937      0.001844      0.000601
      1.62950      8.40818      5.00990        -0.000184     -0.000009      0.000627
      4.60690      8.42722      5.11363         0.000165     -0.000144      0.000040
      1.80378     11.41450      4.78697         0.000458     -0.000068     -0.000319
      4.78118     11.43355      4.89069         0.002144      0.000213      0.000699
 -----------------------------------------------------------------------------------
    total drift:                               -0.000005     -0.000037      0.000231
```

## Frequencies at the wave vectors that the supercell holds, in THz

(0.500, 0.500, 0.000): 0.16i 2.58 2.81

(0.231, −0.077, −0.231): 0.45 1.64 1.90

(−0.077, −0.308, 0.077): 0.47 0.77 2.27

(−0.115, 0.038, −0.385): 0.51 0.76 2.53

(0.423, 0.192, 0.077): 0.53 1.28 2.93

(0.038, −0.346, 0.462): 0.58 1.82 2.84

(−0.462, 0.154, 0.462): 0.61 2.06 3.02

(−0.346, 0.115, −0.154): 0.73 0.90 2.60

(0.154, −0.385, −0.154): 0.73 1.19 2.55

(−0.192, −0.269, −0.308): 0.99 1.24 2.38

(−0.269, 0.423, −0.231): 1.21 2.03 2.59

(0.385, −0.462, −0.385): 1.37 2.31 2.89

(0.308, 0.231, −0.308): 1.60 1.91 2.38
